# Phonons of Fr3MnCl5 in DFT: FrMnCl3

Calculated with VASP (r²SCAN+rVV10) and phonopy.

## The displacements

| Run | Atom | Displacement (Å) | Energy above the undisplaced cell (meV) | Restoring force over displacement (eV/Å²) | Electronic steps |
| --- | --- | --- | --- | --- | --- |
| 1 | Fr 1 | 0.0094 −0.0094 0.0150 | 0.45 | 1.138 | 21 |
| 2 | Fr 9 | 0.0156 0.0000 0.0125 | 0.55 | 2.047 | 21 |
| 3 | Mn 25 | 0.0094 −0.0094 0.0150 | 1.94 | 9.088 | 21 |
| 4 | Cl 33 | 0.0094 −0.0094 0.0150 | 0.48 | 1.298 | 21 |
| 5 | Cl 41 | 0.0200 0.0000 0.0000 | 0.97 | 3.308 | 21 |
| 6 | Cl 41 | 0.0000 0.0000 0.0200 | 0.78 | 3.437 | 21 |
| 7 | Fr 9 | −0.0156 0.0000 −0.0125 | 0.72 | 2.065 | 21 |
| 8 | Mn 25 | −0.0094 0.0094 −0.0150 | 1.86 | 8.560 | 21 |
| 9 | Cl 41 | −0.0200 0.0000 0.0000 | 0.81 | 3.314 | 21 |
| 10 | Cl 41 | 0.0000 0.0000 −0.0200 | 0.84 | 3.510 | 21 |
| 11 | Fr 1 | −0.0094 0.0094 −0.0150 | 0.45 | 1.139 | 21 |
| 12 | Cl 33 | −0.0094 0.0094 −0.0150 | 0.48 | 1.302 | 21 |

## The run that the report quotes

```
DAV:  15    -0.199464816600E+04   -0.46831E-02   -0.95948E-03  2712   0.347E-01    0.217E-01
DAV:  16    -0.199464872115E+04   -0.55515E-03   -0.30484E-03  3016   0.166E-01    0.129E-01
DAV:  17    -0.199464883325E+04   -0.11209E-03   -0.61547E-04  3056   0.115E-01    0.681E-02
DAV:  18    -0.199464887912E+04   -0.45870E-04   -0.18733E-04  3136   0.526E-02    0.428E-02
DAV:  19    -0.199464890299E+04   -0.23874E-04   -0.50727E-05  2808   0.252E-02    0.267E-02
DAV:  20    -0.199464892143E+04   -0.18443E-04   -0.30469E-05  2352   0.194E-02    0.105E-02
DAV:  21    -0.199464892078E+04    0.64952E-06   -0.30092E-06  1320   0.190E-02
   1 F= -.19946489E+04 E0= -.19946489E+04  d E =-.122041E-14  mag=    39.9999
```

```
  FREE ENERGIE OF THE ION-ELECTRON SYSTEM (eV)
  ---------------------------------------------------
  free  energy   TOTEN  =     -1994.64892078 eV

  energy  without entropy=    -1994.64892078  energy(sigma->0) =    -1994.64892078
 POSITION                                       TOTAL-FORCE (eV/Angst)
 -----------------------------------------------------------------------------------
      4.63426     -4.63426      0.00000         0.000254     -0.000304      0.000630
      4.63426      4.63426      0.00000         0.000827      0.001707     -0.000936
      0.00000      0.00000      7.42993         0.001285     -0.000428     -0.000173
      9.26852      0.00000      7.42993        -0.001564      0.000153     -0.000776
      0.00000      0.00000      0.00000        -0.001707     -0.000827     -0.000936
      9.26852      0.00000      0.00000         0.000304     -0.000254      0.000630
      4.63426     -4.63426      7.42993        -0.000153      0.001564     -0.000776
      4.63426      4.63426      7.42993         0.000428     -0.001285     -0.000173
      7.92924     -3.29499      9.77294        -0.004181      0.004181      0.000577
      7.92924      5.97353      9.77294        -0.005534      0.005534      0.001717
      3.29499      1.33927      2.34301        -0.004295      0.004295     -0.000073
     12.56350      1.33927      2.34301        -0.004102      0.004102     -0.000556
     12.56351     -1.33927      9.77294         0.025450      0.020510      0.030795
      3.29499     -1.33927      9.77294        -0.004484     -0.003824      0.000278
      7.92925      3.29499      2.34301        -0.004673     -0.003959     -0.000436
      7.92925     -5.97353      2.34301        -0.004593     -0.004697     -0.000438
     15.24204      1.33927      9.77294        -0.020510     -0.025450      0.030795
      5.97353      1.33927      9.77294         0.003824      0.004484      0.000278
     10.60778      5.97353      2.34301         0.003959      0.004673     -0.000436
     10.60778     -3.29499      2.34301         0.004697      0.004593     -0.000438
     10.60778     -3.29499     12.51684         0.004785      0.004061      0.001369
     10.60778      5.97353     12.51684         0.003464      0.004984      0.000511
      5.97353      1.33927      5.08692         0.004078      0.004185     -0.000368
     15.24204      1.33927      5.08692         0.004284      0.003922     -0.001467
      7.92925     -5.97353     12.51684        -0.004061     -0.004785      0.001369
      7.92925      3.29499     12.51684        -0.004984     -0.003464      0.000511
      3.29499     -1.33927      5.08692        -0.004185     -0.004078     -0.000368
     12.56351     -1.33927      5.08692        -0.003922     -0.004284     -0.001467
     12.56351      1.33926     12.51684         0.004700     -0.004700     -0.002906
      3.29499      1.33926     12.51684        -0.004535      0.004535      0.000327
      7.92925      5.97352      5.08692        -0.003916      0.003916     -0.000766
      7.92925     -3.29499      5.08692        -0.004293      0.004293     -0.000891
     15.24205     -1.33927     12.51684         0.071331     -0.071331      0.067470
      5.97353     -1.33927     12.51684         0.003834     -0.003834      0.000274
     10.60779      3.29499      5.08692         0.003417     -0.003417     -0.001097
     10.60779     -5.97353      5.08692         0.004331     -0.004331     -0.000860
     10.60778     -5.97352      9.77294         0.004761     -0.004761      0.000574
     10.60778      3.29499      9.77294         0.002281     -0.002281      0.001061
      5.97352     -1.33926      2.34301         0.004087     -0.004087      0.000061
     15.24204     -1.33926      2.34301         0.004933     -0.004933     -0.001626
     13.91213     -0.00936     11.15989        -0.080698      0.080698     -0.141699
      4.63426      0.00000     11.14489         0.000448     -0.000448     -0.000443
      9.26852      4.63426      3.71496         0.000189     -0.000189      0.001585
      9.26852     -4.63426      3.71496        -0.000271      0.000271      0.001303
      9.26852     -4.63426     11.14489        -0.000293      0.000293     -0.001300
      9.26852      4.63426     11.14489         0.002317     -0.002317     -0.001212
      4.63426      0.00000      3.71496         0.000325     -0.000325      0.000753
     13.90277      0.00000      3.71496        -0.000551      0.000551      0.002925
      0.00000      0.00000     11.14489         0.002674      0.002355     -0.003108
      9.26852      0.00000     11.14489         0.002371     -0.000363     -0.001501
      4.63426     -4.63426      3.71496        -0.000012     -0.000024      0.000936
      4.63426      4.63426      3.71496        -0.000117     -0.000039      0.001249
      4.63426     -4.63426     11.14489         0.000363     -0.002371     -0.001501
      4.63426      4.63426     11.14489        -0.002355     -0.002674     -0.003108
      0.00000      0.00000      3.71496         0.000039      0.000117      0.001249
      9.26852      0.00000      3.71496         0.000024      0.000012      0.000936
      7.78247     -3.14821      0.00000         0.004317     -0.004317     -0.000073
      7.78247      6.12031      0.00000         0.007351     -0.007351      0.003665
      3.14821      1.48605      7.42993         0.004495     -0.004495     -0.000043
     12.41673      1.48605      7.42993         0.006987     -0.006987      0.005761
      3.14821     -1.48605      0.00000         0.005378      0.004372      0.000037
     12.41673     -1.48605      0.00000        -0.000284      0.004545      0.003864
      7.78247     -6.12031      7.42993         0.003119      0.003513      0.001583
      7.78247      3.14821      7.42993         0.004799      0.003973     -0.000088
     15.38882      1.48605      0.00000        -0.004545      0.000284      0.003864
      6.12031      1.48605      0.00000        -0.004372     -0.005378      0.000037
     10.75456      6.12031      7.42993        -0.003973     -0.004799     -0.000088
     10.75456     -3.14821      7.42993        -0.003513     -0.003119      0.001583
     10.75456      3.14821      0.00000        -0.004087      0.004087     -0.000178
     10.75456     -6.12031      0.00000        -0.004675      0.004675      0.000045
     15.38882     -1.48605      7.42993        -0.006814      0.006814      0.001541
      6.12031     -1.48605      7.42993        -0.004259      0.004259      0.000162
 -----------------------------------------------------------------------------------
    total drift:                                0.000874     -0.000874     -0.004151
```

## Frequencies at the wave vectors that the supercell holds, in THz

(0.500, 0.500, 0.500): 0.62 0.79 0.88 0.91 0.91 0.94 0.96 0.97 1.06 1.09 1.15 1.20 1.22 1.29 1.44 1.54 1.55 1.61 1.87 1.97 2.01 2.06 2.07 2.09 2.11 2.12 2.30 2.42 2.44 2.50 2.57 2.65 2.77 2.82 3.16 3.16 3.32 3.39 3.57 3.58 3.58 3.59 3.69 3.76 4.00 4.14 8.19 8.20 8.83 8.93 9.01 9.02 9.19 9.20

(0.000, 0.000, 0.500): 0.79 0.79 0.88 0.88 0.95 1.05 1.05 1.13 1.22 1.22 1.25 1.27 1.27 1.27 1.33 1.58 1.67 1.70 1.77 1.95 1.95 1.96 1.96 2.05 2.05 2.08 2.37 2.43 2.45 2.53 2.53 2.58 2.82 3.04 3.10 3.30 3.30 3.46 3.46 3.57 3.57 3.60 3.63 3.71 3.91 3.91 8.20 8.25 8.83 8.83 9.02 9.07 9.07 9.45

Further known sources of error: the phonons' missing dipole–dipole term.
